# Adsorption in HSE06 for S1: Mg3TeI10

Its self-consistent runs, the preliminary ones and those for corrections included. Energies and band edges depend on the cutoff and k-points, and different programs and functionals share no zero. A gap that is reported also takes in k-points off these meshes
| Program | Functional | Cutoff (eV) | Cell | Å³/atom | k-points | Energy (eV) | Band edges on its mesh (eV) | Pressure (GPa) | Largest force (eV/Å) |
| --- | --- | --- | --- | --- | --- | --- | --- | --- | --- |
| Our DFT code | r2scan+rvv10 | 500 | Mg6Te2I20 | 37.152 | 7 | −176083.32762 | 4.5956 6.6994 | −0.060 | 0.0320 |
| Our DFT code | r2scan+rvv10 | 500 | Mg6Te2I20 | 36.978 | 7 | −176083.33142 | 4.6455 6.7630 | −0.000 | 0.0012 |
| Our DFT code | r2scan+rvv10 | 500 | Mg6Te2I20 | 36.978 | 26 | −176083.33060 | 4.6453 6.7604 | 0.000 | 0.0015 |
| Our DFT code | r2scan+rvv10 | 500 | I20Mg6Te2 | 86.551 | 4 | −176080.61408 | −1.7411 0.4851 | −0.019 | 0.0136 |
| Our DFT code | r2scan+rvv10 (spin) | 500 | I20Mg6Te2H1 | 83.566 | 2 | −176095.69990 | −1.4662 −0.9106 | −0.095 | 0.3566 |
| Our DFT code | r2scan+rvv10 (spin) | 500 | I20Mg6Te2H1 | 83.566 | 2 | −176095.70136 | −1.3614 −0.7713 | −0.088 | 0.3048 |
| Our DFT code | r2scan+rvv10 (spin) | 500 | I20Mg6Te2H1 | 83.566 | 4 | −176095.77884 | −1.2941 −0.6222 | −0.041 | 0.1885 |
| Our DFT code | r2scan+rvv10 (spin) | 500 | I20Mg6Te2H1 | 83.566 | 4 | −176095.90484 | −1.0723 −0.3404 | −0.043 | 0.1907 |
| Our DFT code | r2scan+rvv10 (spin) | 500 | I20Mg6Te2H1 | 83.566 | 6 | −176095.90482 | −1.0724 −0.3509 | −0.043 | 0.1901 |
| Our DFT code | r2scan+rvv10 | 500 | I20Mg6Te2 | 86.551 | 6 | −176080.61418 | −1.7410 0.4634 | −0.020 | 0.0135 |
| Our DFT code | r2scan+rvv10 | 500 | I20Mg6Te2 | 86.551 | 4 | −176080.61376 | −1.7397 0.4806 | −0.025 | 0.0337 |
| Our DFT code | r2scan+rvv10 | 500 | H2 | 975.000 | 1 | −31.80144 | −10.7585 0.1427 | 0.000 | 0.0074 |
| Our DFT code | hse06+d4 (spin) | 420 | I20Mg6Te2H1 | 83.566 | 2 | −175906.63530 |  |  | 0.2448 |
| Our DFT code | r2scan+rvv10 (spin) | 500 | I20Mg6Te2H1 | 83.566 | 2 | −176095.87378 |  |  | 0.1979 |
| Our DFT code | r2scan+rvv10 (spin) | 500 | I20Mg6Te2H1 | 83.566 | 6 | −176095.90482 |  |  | 0.1901 |
| Our DFT code | r2scan+rvv10 | 500 | I20Mg6Te2 | 86.551 | 2 | −176080.57347 | −1.7420 0.4829 |  | 0.0212 |
| Our DFT code | r2scan+rvv10 | 500 | I20Mg6Te2 | 86.551 | 6 | −176080.61418 | −1.7410 0.4634 |  | 0.0135 |
| Our DFT code | hse06+d4 | 420 | I20Mg6Te2 | 86.551 | 2 | −175891.32516 | −2.0212 0.6542 |  | 0.2558 |
| Our DFT code | hse06+d4 | 420 | H2 | 975.000 | 1 | −31.79664 | −11.5702 −0.0797 |  | 0.1274 |

Further known sources of error: the slab's atoms that were held still.
